# A search under pressure: Cs15Na3Nb2V2AsPO24

DFT here is VASP in r²SCAN+rVV10.

P1 at 15 GPa, as DFT relaxed it:
P1; a 9.111, b 9.600, c 9.691, α 74.0, β 85.8, γ 73.1
Cs 0.713 0.766 0.278
Cs 0.587 0.455 0.349
Cs 0.008 0.619 0.098
Cs 0.991 0.252 0.252
Cs 0.997 0.879 0.403
Cs 0.400 0.048 0.140
Cs 0.286 0.741 0.204
Cs 0.308 0.293 0.371
Cs 0.685 0.217 0.112
Cs 0.693 0.375 0.701
Cs 0.676 0.995 0.885
Cs 0.999 0.098 0.617
Cs 0.991 0.399 0.880
Cs 0.315 0.513 0.621
Cs 0.298 0.117 0.801
Na 0.011 0.755 0.758
Na 0.335 0.760 0.854
Na 0.691 0.723 0.666
Nb 0.379 0.878 0.524
Nb 0.635 0.057 0.529
V 0.649 0.633 0.967
V 0.994 0.500 0.504
As 0.335 0.428 0.986
P 0.008 0.000 0.996
O 0.219 0.332 0.085
O 0.860 0.456 0.427
O 0.452 0.308 0.900
O 0.752 0.158 0.399
O 0.523 0.777 0.024
O 0.239 0.019 0.387
O 0.749 0.487 0.101
O 0.103 0.579 0.375
O 0.907 0.926 0.109
O 0.546 0.993 0.394
O 0.097 0.887 0.913
O 0.482 0.924 0.663
O 0.226 0.815 0.637
O 0.906 0.140 0.890
O 0.490 0.705 0.474
O 0.792 0.702 0.881
O 0.527 0.214 0.605
O 0.218 0.578 0.874
O 0.797 0.919 0.637
O 0.117 0.051 0.071
O 0.921 0.621 0.607
O 0.567 0.586 0.841
O 0.106 0.339 0.609
O 0.419 0.483 0.103
Cs has 5 to 8 O at 2.65–3.25 Å; Na has 5 or 6 O at 2.15–2.64 Å; Nb has 4 O at 1.83–1.91 Å, not counting longer bonds; V has 4 O at 1.68–1.72 Å; As has 4 O at 1.67–1.69 Å; P has 4 O at 1.53–1.54 Å.

VASP's OSZICAR for P1 at 15 GPa, and the stress from its OUTCAR, to which the script adds a correction for the finite basis (the Pulay stress):
       N       E                     dE             d eps       ncg     rms          rms(c)
DAV:   1    -0.752281323705E+03   -0.75228E+03   -0.12592E+01 11280   0.235E+01    0.252E+01
DAV:   2    -0.752071563747E+03    0.20976E+00   -0.42505E+00 12224   0.236E+01    0.119E+01
DAV:   3    -0.752036885864E+03    0.34678E-01   -0.31014E+00 12360   0.254E+01    0.866E+00
DAV:   4    -0.751369195020E+03    0.66769E+00   -0.59061E-01 12360   0.912E+00    0.229E+00
DAV:   5    -0.751380346137E+03   -0.11151E-01   -0.20321E-01 12376   0.301E+00    0.218E+00
DAV:   6    -0.751374527632E+03    0.58185E-02   -0.29401E-02 12496   0.177E+00    0.123E+00
DAV:   7    -0.751371996254E+03    0.25314E-02   -0.63546E-03 12200   0.793E-01    0.542E-01
DAV:   8    -0.751371531181E+03    0.46507E-03   -0.22564E-03 12368   0.268E-01    0.327E-01
DAV:   9    -0.751371355973E+03    0.17521E-03   -0.56981E-04 11864   0.176E-01    0.224E-01
DAV:  10    -0.751371267280E+03    0.88693E-04   -0.15098E-04  9248   0.943E-02    0.700E-02
DAV:  11    -0.751371259753E+03    0.75275E-05   -0.17068E-05  5776   0.372E-02
   1 F= -.75137126E+03 E0= -.75137126E+03  d E =-.109101E-38
  in kB     147.65305   147.72838   147.59424    -0.00622     0.03247    -0.02660
  external pressure =      147.66 kB  Pullay stress =        0.00 kB

P2 at 15 GPa, as DFT relaxed it:
P1; a 9.139, b 9.585, c 9.626, α 75.3, β 85.7, γ 73.3
Cs 0.706 0.776 0.266
Cs 0.604 0.454 0.353
Cs 0.998 0.625 0.079
Cs 0.983 0.280 0.275
Cs 0.006 0.884 0.391
Cs 0.381 0.042 0.139
Cs 0.283 0.717 0.194
Cs 0.312 0.309 0.371
Cs 0.687 0.199 0.123
Cs 0.690 0.344 0.722
Cs 0.671 0.982 0.887
Cs 0.996 0.086 0.626
Cs 0.996 0.386 0.884
Cs 0.320 0.518 0.620
Cs 0.296 0.119 0.785
Na 0.023 0.762 0.766
Na 0.346 0.763 0.846
Na 0.715 0.703 0.655
Nb 0.373 0.889 0.514
Nb 0.638 0.049 0.527
V 0.647 0.621 0.959
V 0.982 0.518 0.519
As 0.340 0.422 0.990
P 0.008 0.999 0.003
O 0.215 0.338 0.092
O 0.063 0.581 0.360
O 0.443 0.295 0.902
O 0.759 0.154 0.406
O 0.523 0.764 0.022
O 0.230 0.049 0.403
O 0.750 0.476 0.091
O 0.084 0.339 0.592
O 0.908 0.914 0.105
O 0.541 0.004 0.383
O 0.118 0.892 0.921
O 0.497 0.908 0.657
O 0.230 0.820 0.637
O 0.905 0.129 0.894
O 0.447 0.734 0.425
O 0.787 0.692 0.874
O 0.524 0.204 0.606
O 0.232 0.577 0.881
O 0.799 0.910 0.631
O 0.092 0.064 0.091
O 0.990 0.625 0.630
O 0.565 0.580 0.828
O 0.794 0.537 0.500
O 0.442 0.464 0.103
Cs has 5 to 8 O at 2.64–3.21 Å; Na has 6 O at 2.17–2.56 Å; Nb has 4 O at 1.84–1.92 Å, not counting longer bonds; V has 4 O at 1.67–1.72 Å; As has 4 O at 1.68–1.69 Å; P has 4 O at 1.53–1.54 Å.

VASP's OSZICAR for P2 at 15 GPa, and the stress from its OUTCAR, to which the script adds a correction for the finite basis (the Pulay stress):
       N       E                     dE             d eps       ncg     rms          rms(c)
DAV:   1    -0.752280897179E+03   -0.75228E+03   -0.12569E+01 11224   0.233E+01    0.256E+01
DAV:   2    -0.752144126990E+03    0.13677E+00   -0.40846E+00 12280   0.237E+01    0.121E+01
DAV:   3    -0.752164397292E+03   -0.20270E-01   -0.31496E+00 12456   0.262E+01    0.883E+00
DAV:   4    -0.751434757541E+03    0.72964E+00   -0.59510E-01 12432   0.939E+00    0.241E+00
DAV:   5    -0.751443668492E+03   -0.89110E-02   -0.21587E-01 12408   0.306E+00    0.199E+00
DAV:   6    -0.751439322086E+03    0.43464E-02   -0.24459E-02 12448   0.143E+00    0.962E-01
DAV:   7    -0.751436804817E+03    0.25173E-02   -0.52911E-03 12432   0.807E-01    0.564E-01
DAV:   8    -0.751436308762E+03    0.49606E-03   -0.20553E-03 12320   0.291E-01    0.286E-01
DAV:   9    -0.751436070413E+03    0.23835E-03   -0.57670E-04 11976   0.213E-01    0.123E-01
DAV:  10    -0.751436015266E+03    0.55148E-04   -0.11130E-04  9120   0.706E-02    0.289E-02
DAV:  11    -0.751436011989E+03    0.32767E-05   -0.92157E-06  5656   0.295E-02
   1 F= -.75143601E+03 E0= -.75143601E+03  d E =-.103882E-28
  in kB     146.76216   146.75934   146.81746     0.08854    -0.02475    -0.07308
  external pressure =      146.78 kB  Pullay stress =        0.00 kB

P3 at 15 GPa, as DFT relaxed it:
P1; a 9.122, b 9.584, c 9.627, α 74.6, β 86.5, γ 73.9
Cs 0.712 0.772 0.285
Cs 0.592 0.456 0.348
Cs 0.000 0.620 0.099
Cs 0.000 0.250 0.250
Cs 0.998 0.880 0.402
Cs 0.397 0.047 0.150
Cs 0.283 0.738 0.205
Cs 0.314 0.289 0.386
Cs 0.685 0.201 0.123
Cs 0.701 0.369 0.702
Cs 0.675 0.991 0.881
Cs 0.002 0.097 0.620
Cs 0.000 0.399 0.882
Cs 0.326 0.509 0.623
Cs 0.301 0.123 0.803
Na 0.002 0.752 0.754
Na 0.318 0.769 0.848
Na 0.682 0.735 0.653
Nb 0.631 0.622 0.964
Nb 0.372 0.876 0.533
V 0.993 0.502 0.504
V 0.652 0.065 0.519
As 0.344 0.434 0.984
P 0.007 0.000 0.996
O 0.236 0.343 0.102
O 0.865 0.457 0.418
O 0.453 0.307 0.903
O 0.760 0.160 0.405
O 0.518 0.783 0.034
O 0.241 0.029 0.399
O 0.757 0.464 0.097
O 0.107 0.579 0.379
O 0.909 0.924 0.111
O 0.555 0.000 0.412
O 0.088 0.889 0.908
O 0.462 0.912 0.683
O 0.214 0.805 0.630
O 0.904 0.141 0.896
O 0.485 0.715 0.465
O 0.788 0.695 0.873
O 0.545 0.196 0.602
O 0.216 0.576 0.876
O 0.785 0.928 0.628
O 0.122 0.046 0.070
O 0.913 0.625 0.603
O 0.542 0.593 0.810
O 0.102 0.343 0.613
O 0.444 0.500 0.082
Cs has 5 to 8 O at 2.62–3.29 Å; Na has 5 or 6 O at 2.17–2.50 Å; Nb has 4 O at 1.84–1.86 Å; V has 4 O at 1.68–1.74 Å; As has 4 O at 1.68–1.70 Å; P has 4 O at 1.53–1.54 Å.

VASP's OSZICAR for P3 at 15 GPa, and the stress from its OUTCAR, to which the script adds a correction for the finite basis (the Pulay stress):
       N       E                     dE             d eps       ncg     rms          rms(c)
DAV:   1    -0.752358090822E+03   -0.75236E+03   -0.12762E+01 11368   0.252E+01    0.258E+01
DAV:   2    -0.752075169736E+03    0.28292E+00   -0.44371E+00 12016   0.240E+01    0.122E+01
DAV:   3    -0.752058819998E+03    0.16350E-01   -0.35103E+00 12320   0.277E+01    0.880E+00
DAV:   4    -0.751305453390E+03    0.75337E+00   -0.65009E-01 12208   0.890E+00    0.235E+00
DAV:   5    -0.751310772719E+03   -0.53193E-02   -0.24310E-01 12536   0.344E+00    0.205E+00
DAV:   6    -0.751303750750E+03    0.70220E-02   -0.20375E-02 12088   0.116E+00    0.854E-01
DAV:   7    -0.751303871857E+03   -0.12111E-03   -0.46963E-03 12432   0.634E-01    0.591E-01
DAV:   8    -0.751302523359E+03    0.13485E-02   -0.19935E-03 12160   0.425E-01    0.402E-01
DAV:   9    -0.751302137657E+03    0.38570E-03   -0.66331E-04 10912   0.230E-01    0.179E-01
DAV:  10    -0.751302067111E+03    0.70546E-04   -0.13747E-04  9024   0.885E-02    0.321E-02
DAV:  11    -0.751302052846E+03    0.14265E-04   -0.19684E-05  6048   0.430E-02
   1 F= -.75130205E+03 E0= -.75130205E+03  d E =-.695111E-12
  in kB     146.63993   146.70880   146.59877     0.14283     0.06084    -0.01949
  external pressure =      146.65 kB  Pullay stress =        0.00 kB

Cs2NaAsO4 at 15 GPa, as DFT relaxed it:
P21/m; a 5.613, b 5.625, c 7.728, α 90.0, β 91.7, γ 90.0
Cs 2e 0.338 0.250 0.310
Cs 2e 0.813 0.250 0.994
Na 2e 0.129 0.750 0.478
As 2e 0.286 0.250 0.744
O 4f 0.874 0.988 0.319
O 2e 0.447 0.750 0.345
O 2e 0.678 0.750 0.041
Cs has 6 or 7 O at 2.71–3.00 Å; Na has 5 O at 2.09–2.29 Å; As has 4 O at 1.67–1.68 Å.

VASP's OSZICAR for Cs2NaAsO4 at 15 GPa, and the stress from its OUTCAR, to which the script adds a correction for the finite basis (the Pulay stress):
       N       E                     dE             d eps       ncg     rms          rms(c)
DAV:   1    -0.215207951194E+03   -0.21521E+03   -0.31996E+00  4536   0.132E+01    0.343E+00
DAV:   2    -0.215168426145E+03    0.39525E-01   -0.41841E-01  5120   0.543E+00    0.220E+00
DAV:   3    -0.215164786881E+03    0.36393E-02   -0.10216E-01  5464   0.198E+00    0.788E-01
DAV:   4    -0.215163552435E+03    0.12344E-02   -0.26004E-02  5784   0.121E+00    0.425E-01
DAV:   5    -0.215163296681E+03    0.25575E-03   -0.26613E-03  5112   0.435E-01    0.173E-01
DAV:   6    -0.215163301571E+03   -0.48900E-05   -0.38368E-04  5072   0.132E-01    0.970E-02
DAV:   7    -0.215163274302E+03    0.27269E-04   -0.10155E-04  5504   0.812E-02    0.246E-02
DAV:   8    -0.215163269900E+03    0.44027E-05   -0.31083E-05  4576   0.281E-02
   1 F= -.21516327E+03 E0= -.21516327E+03  d E =-.605411E-33
  in kB     148.69529   148.77118   148.79624     0.00000     0.00000     0.10419
  external pressure =      148.75 kB  Pullay stress =        0.00 kB

Cs3VO4 at 15 GPa, as DFT relaxed it:
Pnma; a 7.803, b 9.127, c 7.910, α 90.0, β 90.0, γ 90.0
Cs 4c 0.183 0.250 0.936
Cs 8d 0.035 0.962 0.711
V 4c 0.237 0.250 0.496
O 8d 0.339 0.407 0.551
O 4c 0.224 0.250 0.282
O 4c 0.037 0.250 0.579
Cs has 7 O at 2.71–3.27 Å; V has 4 O at 1.69–1.70 Å.

VASP's OSZICAR for Cs3VO4 at 15 GPa, and the stress from its OUTCAR, to which the script adds a correction for the finite basis (the Pulay stress):
       N       E                     dE             d eps       ncg     rms          rms(c)
DAV:   1    -0.543151287382E+03   -0.54315E+03   -0.86350E+00  4680   0.273E+01    0.792E+00
DAV:   2    -0.543076297199E+03    0.74990E-01   -0.31666E+00  4800   0.306E+01    0.716E+00
DAV:   3    -0.542447219700E+03    0.62908E+00   -0.86278E-01  4720   0.189E+01    0.304E+00
DAV:   4    -0.542450641043E+03   -0.34213E-02   -0.11232E-01  4888   0.211E+00    0.180E+00
DAV:   5    -0.542450850721E+03   -0.20968E-03   -0.24248E-02  5096   0.102E+00    0.740E-01
DAV:   6    -0.542450336568E+03    0.51415E-03   -0.43705E-03  4976   0.679E-01    0.343E-01
DAV:   7    -0.542450378206E+03   -0.41638E-04   -0.56557E-04  4528   0.170E-01    0.126E-01
DAV:   8    -0.542450381687E+03   -0.34809E-05   -0.36743E-05  2856   0.661E-02
   1 F= -.54245038E+03 E0= -.54245038E+03  d E =-.516851E-14
  in kB     145.74815   145.83950   145.62612     0.00000     0.00000    -0.00000
  external pressure =      145.74 kB  Pullay stress =        0.00 kB

Cs3NbO4 at 15 GPa, as DFT relaxed it:
C2/c; a 12.994, b 7.486, c 5.835, α 90.0, β 109.4, γ 90.0
Cs 8f 0.744 0.894 0.709
Cs 4e 0.000 0.608 0.750
Nb 4e 0.000 0.106 0.750
O 8f 0.582 0.589 0.504
O 8f 0.604 0.773 0.924
Cs has 6 O at 2.69–3.21 Å; Nb has 6 O at 1.87–2.10 Å.

VASP's OSZICAR for Cs3NbO4 at 15 GPa, and the stress from its OUTCAR, to which the script adds a correction for the finite basis (the Pulay stress):
       N       E                     dE             d eps       ncg     rms          rms(c)
DAV:   1    -0.290200392767E+03   -0.29020E+03   -0.62518E+00  5656   0.129E+01    0.231E+01
DAV:   2    -0.289995489295E+03    0.20490E+00   -0.11815E+00  6296   0.950E+00    0.112E+01
DAV:   3    -0.289986810293E+03    0.86790E-02   -0.19805E-01  6160   0.257E+00    0.168E+00
DAV:   4    -0.289983242466E+03    0.35678E-02   -0.39263E-02  6240   0.139E+00    0.187E+00
DAV:   5    -0.289983461408E+03   -0.21894E-03   -0.38831E-03  6072   0.431E-01    0.934E-01
DAV:   6    -0.289983784428E+03   -0.32302E-03   -0.22563E-03  5992   0.330E-01    0.292E-01
DAV:   7    -0.289983613941E+03    0.17049E-03   -0.31677E-04  5840   0.138E-01    0.177E-01
DAV:   8    -0.289983546056E+03    0.67885E-04   -0.24026E-04  5872   0.788E-02    0.693E-02
DAV:   9    -0.289983541220E+03    0.48361E-05   -0.40890E-05  5368   0.373E-02    0.391E-02
DAV:  10    -0.289983540500E+03    0.71996E-06   -0.26995E-06  2984   0.217E-02
   1 F= -.28998354E+03 E0= -.28998354E+03  d E =-.130106E-14
  in kB     147.80081   147.82370   147.87952    -0.00000     0.00000    -0.08895
  external pressure =      147.83 kB  Pullay stress =        0.00 kB

Na3NbO4 at 15 GPa, as DFT relaxed it:
C2/m; a 10.597, b 12.345, c 5.394, α 90.0, β 109.2, γ 90.0
Na 4f 0.250 0.750 0.500
Na 4g 0.500 0.760 0.000
Na 2a 0.000 0.000 0.000
Na 8j 0.751 0.131 0.978
Na 4h 0.500 0.124 0.500
Na 2b 0.500 0.000 0.000
Nb 4i 0.264 0.000 0.523
Nb 4h 0.500 0.636 0.500
O 8j 0.359 0.887 0.735
O 8j 0.879 0.115 0.708
O 4i 0.645 0.000 0.722
O 8j 0.389 0.735 0.269
O 4i 0.885 0.000 0.291
Na has 6 O at 2.17–2.48 Å; Nb has 6 O at 1.86–2.16 Å.

VASP's OSZICAR for Na3NbO4 at 15 GPa, and the stress from its OUTCAR, to which the script adds a correction for the finite basis (the Pulay stress):
       N       E                     dE             d eps       ncg     rms          rms(c)
DAV:   1    -0.313387886182E+03   -0.31339E+03   -0.62803E+00  5912   0.155E+01    0.307E+01
DAV:   2    -0.313196549620E+03    0.19134E+00   -0.63084E-01  6800   0.659E+00    0.153E+01
DAV:   3    -0.313196149050E+03    0.40057E-03   -0.14608E-01  7720   0.298E+00    0.483E+00
DAV:   4    -0.313188610512E+03    0.75385E-02   -0.26375E-02  7712   0.134E+00    0.225E+00
DAV:   5    -0.313188738259E+03   -0.12775E-03   -0.51602E-03  7472   0.376E-01    0.375E-01
DAV:   6    -0.313187689206E+03    0.10491E-02   -0.14910E-03  7392   0.313E-01    0.438E-01
DAV:   7    -0.313187591532E+03    0.97674E-04   -0.18396E-04  7124   0.143E-01    0.653E-02
DAV:   8    -0.313187469407E+03    0.12212E-03   -0.52331E-05  6032   0.360E-02    0.753E-02
DAV:   9    -0.313187428446E+03    0.40961E-04   -0.99062E-06  3496   0.371E-02    0.227E-02
DAV:  10    -0.313187423957E+03    0.44896E-05   -0.76230E-06  3224   0.141E-02
   1 F= -.31318742E+03 E0= -.31318742E+03  d E =-.488775E-14
  in kB     148.12523   147.79693   147.04461     0.00000     0.00000     0.34461
  external pressure =      147.66 kB  Pullay stress =        0.00 kB

Cs2NaPO4 at 15 GPa, as DFT relaxed it:
P21/m; a 5.511, b 5.533, c 7.590, α 90.0, β 91.4, γ 90.0
Cs 2e 0.335 0.250 0.803
Cs 2e 0.810 0.250 0.495
Na 2e 0.135 0.750 0.979
P 2e 0.286 0.250 0.238
O 4f 0.859 0.974 0.822
O 2e 0.465 0.750 0.845
O 2e 0.682 0.750 0.563
Cs has 7 or 10 O at 2.73–3.31 Å; Na has 5 O at 2.10–2.27 Å; P has 4 O at 1.52–1.53 Å.

VASP's OSZICAR for Cs2NaPO4 at 15 GPa, and the stress from its OUTCAR, to which the script adds a correction for the finite basis (the Pulay stress):
       N       E                     dE             d eps       ncg     rms          rms(c)
DAV:   1    -0.212966996456E+03   -0.21297E+03   -0.60560E+00  3728   0.107E+01    0.486E+00
DAV:   2    -0.212663121942E+03    0.30387E+00   -0.97622E-01  4704   0.701E+00    0.266E+00
DAV:   3    -0.212666016184E+03   -0.28942E-02   -0.46062E-01  5104   0.352E+00    0.145E+00
DAV:   4    -0.212660033529E+03    0.59827E-02   -0.10217E-01  4872   0.233E+00    0.970E-01
DAV:   5    -0.212660388270E+03   -0.35474E-03   -0.30673E-02  5016   0.123E+00    0.396E-01
DAV:   6    -0.212658362883E+03    0.20254E-02   -0.67408E-03  4600   0.696E-01    0.143E-01
DAV:   7    -0.212658445446E+03   -0.82563E-04   -0.14378E-03  4552   0.167E-01    0.478E-02
DAV:   8    -0.212658405924E+03    0.39522E-04   -0.12558E-04  4704   0.811E-02    0.952E-03
DAV:   9    -0.212658411456E+03   -0.55315E-05   -0.93157E-06  2784   0.254E-02    0.105E-02
DAV:  10    -0.212658407692E+03    0.37635E-05   -0.23101E-06  2352   0.144E-02
   1 F= -.21265841E+03 E0= -.21265841E+03  d E =-.108149E-12
  in kB     148.55014   148.20766   148.55725     0.00000     0.00000     0.40363
  external pressure =      148.44 kB  Pullay stress =        0.00 kB

Further known sources of error: forms, sites, paths or phases that the search missed.
